# Thermodynamic integration for F2-1: Ge2Bi3Sb3F32

Its self-consistent runs, the preliminary ones and those for corrections included. Energies and band edges depend on the cutoff and k-points, and different programs and functionals share no zero
| Program | Functional | Cutoff (eV) | Cell | Å³/atom | k-points | Energy (eV) | Pressure (GPa) | Largest force (eV/Å) |
| --- | --- | --- | --- | --- | --- | --- | --- | --- |
| VASP | r2scan+rvv10 | 600 | Bi3Ge2Sb3F32 | 14.734 | 14 | −468.60759 | −0.045 | 0.0379 |
| VASP | r2scan+rvv10 | 600 | Bi3Ge2Sb3F32 | 15.787 | 6 | −464.04224 | −0.955 | 4.8543 |
| VASP | r2scan+rvv10 | 600 | Bi6Ge4Sb6F64 | 15.900 | 3 | −927.73740 | −2.500 | 3.5788 |
| VASP | r2scan+rvv10 | 600 | Bi6Ge4Sb6F64 | 18.471 | 3 | −922.36363 | −2.407 | 3.6564 |
| VASP | r2scan+rvv10 | 600 | Bi6Ge4Sb6F64 | 14.899 | 3 | −934.72209 | −0.444 | 2.8105 |
| VASP | r2scan+rvv10 | 600 | Bi3Ge2Sb3F32 | 23.711 | 6 | −458.46793 | −1.862 | 4.0739 |
| VASP | r2scan+rvv10 | 600 | Bi6Ge4Sb6F64 | 17.886 | 3 | −925.18239 | −1.180 | 4.8725 |
| VASP | r2scan+rvv10 | 600 | Bi6Ge4Sb6F64 | 16.212 | 3 | −928.71767 | −1.613 | 4.6459 |
| VASP | r2scan+rvv10 | 600 | Bi6Ge4Sb6F64 | 15.532 | 3 | −931.78999 | −0.848 | 3.8075 |
| VASP | r2scan+rvv10 | 600 | Bi3Ge2Sb3F32 | 22.449 | 6 | −460.08414 | −1.794 | 4.4839 |
| VASP | r2scan+rvv10 | 600 | Bi6Ge4Sb6F64 | 15.461 | 3 | −932.05304 | −1.824 | 2.8800 |
| VASP | r2scan+rvv10 | 600 | Bi6Ge4Sb6F64 | 15.158 | 3 | −934.54802 | 0.032 | 2.8188 |
| VASP | r2scan+rvv10 | 600 | Bi6Ge4Sb6F64 | 15.016 | 3 | −934.05881 | 0.130 | 2.9818 |
| VASP | r2scan+rvv10 | 600 | Bi3Ge2Sb3F32 | 15.672 | 6 | −464.71290 | −1.452 | 3.8831 |
